# The study of a defect in HSE06 for F1-1: Ba3Sr2PbSe6O18

Its self-consistent runs, the preliminary ones and those for corrections included. Energies and band edges depend on the cutoff and k-points, and different programs and functionals share no zero. A gap that is reported also takes in k-points off these meshes
| Program | Functional | Cutoff (eV) | Cell | Å³/atom | k-points | Energy (eV) | Band edges on its mesh (eV) | Pressure (GPa) | Largest force (eV/Å) |
| --- | --- | --- | --- | --- | --- | --- | --- | --- | --- |
| Our DFT code | r2scan+rvv10 | 500 | Ba6Sr4Pb2Se12O36 | 16.170 | 7 | −160025.18379 | 6.5821 10.7191 | −0.386 | 0.1534 |
| Our DFT code | r2scan+rvv10 | 500 | Ba6Sr4Pb2Se12O36 | 16.125 | 7 | −160025.19059 | 6.6210 10.7698 | 0.000 | 0.0001 |
| Our DFT code | r2scan+rvv10 | 500 | Ba6Sr4Pb2Se12O36 | 16.125 | 26 | −160025.19065 | 6.6228 10.7803 | −0.000 | 0.0002 |
| Our DFT code | r2scan (the frozen core as stored) | 500 | Ba6Sr4Pb2Se12O36 | 16.125 | 7 | −160075.88977 | 6.6359 10.8148 | 1.080 | 0.0778 |
| Our DFT code | r2scan (the frozen core as stored) | 500 | Ba6Sr4Pb2Se12O36 | 16.125 | 26 | −160075.88983 | 6.6377 10.8238 | 1.080 | 0.0778 |
| Our DFT code | r2scan (the frozen core as stored) | 500 | Ba6Sr4Pb2Se12O36 | 16.125 | 26 | −160075.88983 | 6.6377 10.8238 |  |  |
| Our DFT code | hse06 (the frozen core as stored) | 500 | Ba6Sr4Pb2Se12O36 | 16.125 | 4 | −159813.73583 | 6.0857 11.2171 |  |  |
| Our DFT code | r2scan (the frozen core as stored) | 500 | Ba6Sr4Pb2Se12O36 | 16.125 | 14 | −160075.88986 | 6.6377 10.8349 | 1.080 | 0.0778 |
| VASP | r2scan | 420 | Ba6Sr4Pb2Se12O36 | 16.125 | 14 | −832.66418 |  | 0.251 | 0.2574 |
| VASP | r2scan+rvv10 | 420 | Ba6Sr4Pb2Se12O36 | 16.125 | 14 | −821.49163 |  | −0.702 | 0.3339 |
| Our DFT code | r2scan | 500 | Ba6Sr4Pb2Se12O36 | 16.125 | 7 | −160075.85657 | 6.6377 10.8163 | 1.108 | 0.0676 |
| Our DFT code | r2scan | 500 | Ba6Sr4Pb2Se12O36 | 16.125 | 26 | −160075.85663 | 6.6395 10.8255 | 1.108 | 0.0676 |
| Our DFT code | r2scan | 500 | Ba6Sr4Pb2Se12O36 | 16.125 | 7 | −160075.85657 | 6.6377 10.8163 |  |  |

Its other runs
| Program | Run | Functional | Cutoff or basis | Atoms | k-mesh | Charge | Energy (eV) | Levels round the gap (eV) |
| --- | --- | --- | --- | --- | --- | --- | --- | --- |
| VASP | supercell | pbesol | 300 eV | 120 | one point |  | −735.61815 | 1.917 1.965 5.553 5.625 |
| VASP | supercell | pbesol | 300 eV | 120 | one point | -1 | −728.19705 | 1.842 1.900 5.463 5.528 |
| VASP | supercell | pbesol | 300 eV | 120 | one point | -1 | −728.18136 | 1.843 1.908 5.450 5.528 |
| VASP | supercell | pbesol | 300 eV | 120 | one point | -1 | −728.20313 | 1.810 1.869 5.458 5.539 |
| VASP | supercell | pbesol | 300 eV | 120 | one point | +1 | −732.11408 | 1.899 2.061 2.085 5.424 |
| VASP | supercell | pbesol | 300 eV | 120 | one point | +1 | −732.40470 | 1.913 1.953 2.613 5.284 |
| VASP | supercell | pbesol | 300 eV | 120 | one point | +1 | −730.38588 | 1.866 1.959 3.379 3.966 |
| VASP | supercell | pbesol | 300 eV | 120 | one point |  | −730.13411 | 1.855 1.892 5.453 5.510; 1.861 1.929 1.979 5.465 |
| VASP | supercell | pbesol | 300 eV | 120 | one point |  | −730.17185 | 1.894 1.936 5.430 5.503; 1.875 1.903 2.127 5.451 |
| VASP | supercell | pbesol | 300 eV | 120 | one point |  | −730.13671 | 1.861 1.899 5.455 5.512; 1.864 1.936 1.986 5.467 |
| VASP | supercell | r2scan+rvv10 | 420 eV | 120 | one point |  | −1643.03583 | 1.610 1.688 5.840 5.925 |
| VASP | supercell | r2scan+rvv10 | 420 eV | 120 | one point | -1 | −1616.01600 | 1.552 1.616 5.748 5.823 |
| VASP | supercell | r2scan+rvv10 | 420 eV | 120 | one point | +1 | −1619.59956 | 1.621 1.667 2.459 5.580 |
| VASP | supercell | r2scan+rvv10 | 420 eV | 120 | one point |  | −1617.68477 | 1.573 1.621 5.718 5.797; 1.574 1.616 1.897 5.743 |
| VASP | supercell distorted for a carrier | pbesol | 300 eV | 120 | one point | -1 | −727.16311 | 2.221 2.929 5.386 5.471 |
| VASP | supercell distorted for a carrier | pbesol | 300 eV | 120 | one point | -1 | −727.26225 | 2.165 2.871 5.390 5.455 |
| VASP | supercell distorted for a carrier | pbesol | 300 eV | 120 | one point | -1 | −727.56471 | 1.909 2.958 5.436 5.502 |
| VASP | supercell distorted for a carrier | pbesol | 300 eV | 120 | one point | -1 | −727.06014 | 2.305 3.062 5.391 5.488 |
| VASP | supercell distorted for a carrier | pbesol | 300 eV | 120 | one point | -1 | −727.15053 | 2.243 2.930 5.385 5.484 |
| VASP | supercell distorted for a carrier | r2scan+rvv10 | 420 eV | 120 | one point | -1 | −1615.34863 | 1.616 2.629 5.716 5.790 |
| VASP | supercell | pbesol | 300 eV | 120 | one point | -1 | −728.19951 | 1.852 1.906 5.469 5.528 |
| VASP | supercell | pbesol | 300 eV | 120 | one point |  | −735.61288 | 1.921 1.966 5.558 5.625 |
| VASP | supercell | hse06 | 420 eV | 120 | one point | -1 | −869.35635 | 1.012 1.076 6.107 6.193 |
| VASP | supercell | hse06 | 420 eV | 120 | one point |  | −876.55067 | 1.077 1.148 6.199 6.295 |
| VASP | supercell | hse06 | 420 eV | 120 | one point |  | −870.83982 | 1.094 1.125 6.031 6.133; 1.040 1.106 2.138 6.063 |
